# An interface by DFT for F1-1: La2GaCu10Si5Sb6

Its self-consistent runs, the preliminary ones and those for corrections included. Energies and band edges depend on the cutoff and k-points, and different programs and functionals share no zero
| Program | Functional | Cutoff (eV) | Cell | Å³/atom | k-points | Energy (eV) | Pressure (GPa) | Largest force (eV/Å) |
| --- | --- | --- | --- | --- | --- | --- | --- | --- |
| Our DFT code | r2scan | 500 | La2Cu10Ga1Si5Sb6 | 18.191 | 9 | −124826.36478 | 0.906 | 0.0758 |
| Our DFT code | r2scan | 500 | La2Cu10Ga1Si5Sb6 | 18.366 | 33 | −124826.49092 | −0.002 | 0.0047 |
| Our DFT code | r2scan | 500 | La2Cu10Ga1Si5Sb6 | 18.366 | 67 | −124826.50004 | −0.004 | 0.0294 |
| Our DFT code | r2scan | 500 | Al1 | 16.241 | 29 | −540.40094 | −1.466 | 0.0000 |
| Our DFT code | r2scan | 500 | Al1 | 15.899 | 172 | −540.41248 | 0.001 | 0.0000 |
| Our DFT code | r2scan | 500 | Al1 | 15.913 | 364 | −540.41011 | 0.000 | 0.0000 |
| Our DFT code | r2scan | 500 | Ga1Cu10Sb6Si5La2 | 33.165 | 25 | −124824.48229 | −0.731 | 0.1421 |
| Our DFT code | r2scan | 500 | Ga1Cu10Sb6Si5La2 | 33.165 | 57 | −124824.48917 | −0.730 | 0.1279 |
| Our DFT code | r2scan | 500 | La2Cu10Ga1Si5Sb6 | 18.366 | 219 | −124826.49754 | 0.011 | 0.0270 |
| Our DFT code | r2scan | 500 | Ga1Cu10Sb6Si5La2 | 33.165 | 25 | −124824.49957 | −0.761 | 0.0052 |
| Our DFT code | r2scan | 500 | Al6 | 31.754 | 28 | −3241.40263 | −0.643 | 0.0028 |
| Our DFT code | r2scan | 500 | Al6 | 31.754 | 66 | −3241.39719 | −0.659 | 0.1740 |
| Our DFT code | r2scan | 500 | Al1 | 15.913 | 3471 | −540.41080 | 0.033 | 0.0000 |
| Our DFT code | r2scan | 500 | Al6 | 31.961 | 49 | −3241.35628 | −0.940 | 0.0119 |
| Our DFT code | r2scan | 500 | Ga1Cu10Sb6Si5La2Al18 | 25.663 | 16 | −134550.50573 | −0.727 | 0.1816 |
| Our DFT code | r2scan | 500 | Ga1Cu10Sb6Si5La2Al18 | 25.663 | 43 | −134550.63225 | −0.752 | 0.1708 |
| Our DFT code | r2scan | 500 | Ga1Cu10Sb6Si5La2 | 44.910 | 43 | −124824.50752 | −0.560 | 0.0226 |
| Our DFT code | r2scan | 500 | Al18 | 59.880 | 43 | −9724.05096 | −0.494 | 0.1288 |
| Our DFT code | r2scan | 500 | Ga1Cu10Sb6Si5La2Al18 | 25.687 | 25 | −134550.07646 | −0.517 | 0.2222 |
| Our DFT code | r2scan | 500 | Ga1Cu10Sb6Si5La2Al18 | 25.687 | 74 | −134550.14116 | −0.541 | 0.2227 |
| Our DFT code | r2scan | 500 | Ga1Cu10Sb6Si5La2 | 44.952 | 43 | −124824.50752 | −0.560 | 0.0226 |
| Our DFT code | r2scan | 500 | Ga1Cu10Sb6Si5La2 | 44.952 | 25 | −124824.49850 | −0.569 | 0.0433 |
| Our DFT code | r2scan | 500 | Ga1Cu10Sb6Si5La2 | 44.952 | 16 | −124824.49821 | −0.573 | 0.0428 |
| Our DFT code | r2scan | 500 | Al18 | 59.935 | 43 | −9724.05096 | −0.493 | 0.1288 |
